# A search for the first reaction for F2-1: Cs15Na3Nb2V2AsPO24

Its self-consistent runs, the preliminary ones and those for corrections included. Energies and band edges depend on the cutoff and k-points, and different programs and functionals share no zero
| Program | Functional | Cutoff (eV) | Cell | Å³/atom | k-points | Energy (eV) | Pressure (GPa) | Largest force (eV/Å) |
| --- | --- | --- | --- | --- | --- | --- | --- | --- |
| VASP | r2scan+rvv10 (spin) | 500 | Cs12As4O16 | 23.430 | 5 | −525.66112 |  | 0.0414 |
| VASP | r2scan+rvv10 | 600 | Cs12As4O16 | 22.895 | 3 | −525.65860 | 0.043 | 0.0133 |
| VASP | r2scan+rvv10 | 600 | Cs12As4O16 | 22.895 | 12 | −525.66945 | 0.017 | 0.0095 |
| VASP | r2scan+rvv10 (spin) | 500 | Cs12Nb4O16 | 24.878 | 5 | −588.49510 |  | 0.0682 |
| VASP | r2scan+rvv10 | 600 | Cs12Nb4O16 | 24.163 | 4 | −588.59347 | 0.009 | 0.0232 |
| VASP | r2scan+rvv10 | 600 | Cs12Nb4O16 | 24.163 | 12 | −588.59576 | 0.011 | 0.0218 |
| VASP | r2scan+rvv10 (spin) | 500 | Cs4Na2P2O8 | 18.113 | 10 | −214.51287 |  | 0.0725 |
| VASP | r2scan+rvv10 | 600 | Cs4Na2P2O8 | 17.588 | 6 | −214.56288 | −0.027 | 0.0386 |
| VASP | r2scan+rvv10 | 600 | Cs4Na2P2O8 | 17.588 | 25 | −214.56293 | −0.001 | 0.0360 |
| VASP | r2scan+rvv10 (spin) | 500 | Cs4Na2V2O8 | 19.422 | 8 | −228.26300 |  | 0.3905 |
| VASP | r2scan+rvv10 | 600 | Cs4Na2V2O8 | 18.860 | 6 | −228.35001 | −0.008 | 0.0118 |
| VASP | r2scan+rvv10 | 600 | Cs4Na2V2O8 | 18.860 | 25 | −228.34978 | 0.032 | 0.0112 |
| VASP | r2scan+rvv10 (spin) | 500 | Cs2O4 | 23.750 | 20 | −81.56506 |  | 0.4221 |
| VASP | r2scan+rvv10 (spin) | 600 | Cs2O4 | 22.741 | 20 | −81.63132 | −0.001 | 0.0208 |
| VASP | r2scan+rvv10 (spin) | 600 | Cs2O4 | 22.732 | 22 | −81.63101 | −0.004 | 0.0166 |
| VASP | r2scan+rvv10 | 500 | Cs2O4 | 22.732 | 38 | −80.74075 |  | 0.1593 |
| VASP | r2scan+rvv10 (spin) | 500 | Cs2O4 | 22.732 | 38 | −81.62318 |  | 0.0160 |
| VASP | r2scan+rvv10 (spin) | 500 | Cs2O4 | 22.732 | 38 | −81.60143 |  | 0.0294 |
| VASP | r2scan+rvv10 (spin) | 500 | Cs4O8 | 22.732 | 21 | −163.24276 |  | 0.0251 |
| VASP | r2scan+rvv10 (spin) | 500 | Cs2O4 | 22.732 | 42 | −81.62289 |  | 0.0165 |
| VASP | r2scan+rvv10 (spin) | 500 | Cs4O8 | 22.732 | 21 | −163.20808 |  | 0.0222 |
| VASP | r2scan+rvv10 (spin) | 600 | Cs4O8 | 22.822 | 14 | −163.25452 | −0.017 | 0.0342 |
| VASP | r2scan+rvv10 (spin) | 600 | Cs2O4 | 22.732 | 86 | −81.63135 | −0.037 | 0.0167 |
| VASP | r2scan+rvv10 (spin) | 500 | Cs2O4 | 23.750 | 56 | −81.56454 |  | 0.4255 |
| VASP | r2scan+rvv10 (spin) | 500 | Cs2O4 | 23.750 | 56 | −81.55521 |  | 0.3582 |
| VASP | r2scan+rvv10 (spin) | 500 | Cs4O8 | 23.750 | 28 | −163.13842 |  | 0.3957 |
| VASP | r2scan+rvv10 (spin) | 500 | Cs2O4 | 23.750 | 55 | −81.56428 |  | 0.4257 |
| VASP | r2scan+rvv10 (spin) | 600 | Cs4O8 | 22.824 | 12 | −163.25256 | 0.003 | 0.0144 |
| VASP | r2scan+rvv10 (spin) | 600 | Cs4O8 | 22.824 | 14 | −163.25440 | −0.019 | 0.0062 |
| VASP | r2scan+rvv10 (spin) | 500 | Cs8Nb8O24 | 18.853 | 5 | −666.88690 |  | 0.0535 |
| VASP | r2scan+rvv10 | 600 | Cs8Nb8O24 | 18.565 | 4 | −666.98255 | 0.006 | 0.0180 |
| VASP | r2scan+rvv10 | 600 | Cs8Nb8O24 | 18.565 | 15 | −666.98409 | 0.011 | 0.0182 |
| VASP | r2scan+rvv10 (spin) | 500 | Cs12P4O16 | 22.087 | 5 | −519.88487 |  | 0.0466 |
| VASP | r2scan+rvv10 | 600 | Cs12P4O16 | 21.500 | 5 | −519.95219 | −0.046 | 0.0123 |
| VASP | r2scan+rvv10 | 600 | Cs12P4O16 | 21.500 | 12 | −519.95267 | 0.006 | 0.0138 |
| VASP | r2scan+rvv10 (spin) | 500 | Cs4Na2As2O8 | 19.263 | 8 | −217.26965 |  | 0.0680 |
| VASP | r2scan+rvv10 | 600 | Cs4Na2As2O8 | 18.787 | 6 | −217.29825 | −0.070 | 0.0391 |
| VASP | r2scan+rvv10 | 600 | Cs4Na2As2O8 | 18.787 | 25 | −217.29924 | −0.054 | 0.0381 |
